# Thermodynamic integration for F1-1: K2TlAgHg2Sb6O18

Its self-consistent runs, the preliminary ones and those for corrections included. Energies and band edges depend on the program, functional, cutoff and k-points. VASP's pressures are less well converged than its energies
| Program | Functional | Cutoff (eV) | Cell | Å³/atom | k-points | Energy (eV) | Pressure (GPa) | Largest force (eV/Å) |
| --- | --- | --- | --- | --- | --- | --- | --- | --- |
| VASP | r2scan+rvv10 | 600 | K4Tl2Ag2Hg4Sb12O36 | 14.101 | 7 | −969.11559 | −0.011 | 0.0339 |
| VASP | r2scan+rvv10 | 600 | K8Tl4Ag4Hg8Sb24O72 | 14.346 | 3 | −1916.12446 | 1.158 | 9.2127 |
| VASP | r2scan+rvv10 | 600 | K8Tl4Ag4Hg8Sb24O72 | 15.104 | 3 | −1898.64295 | −3.002 | 7.5295 |
| VASP | r2scan+rvv10 | 600 | K8Tl4Ag4Hg8Sb24O72 | 20.466 | 3 | −1852.68461 | −2.179 | 6.8751 |
| VASP | r2scan+rvv10 | 600 | K8Tl4Ag4Hg8Sb24O72 | 14.188 | 3 | −1931.70677 | −0.627 | 3.4059 |
| VASP | r2scan+rvv10 | 600 | K8Tl4Ag4Hg8Sb24O72 | 14.194 | 3 | −1916.29547 | 1.804 | 4.9417 |
| VASP | r2scan+rvv10 | 600 | K8Tl4Ag4Hg8Sb24O72 | 19.709 | 3 | −1861.32961 | −2.245 | 7.0060 |
| VASP | r2scan+rvv10 | 600 | K8Tl4Ag4Hg8Sb24O72 | 15.143 | 3 | −1905.66837 | −3.820 | 8.1860 |
| VASP | r2scan+rvv10 | 600 | K8Tl4Ag4Hg8Sb24O72 | 14.521 | 3 | −1916.56363 | −0.692 | 4.7436 |
| VASP | r2scan+rvv10 | 600 | K8Tl4Ag4Hg8Sb24O72 | 23.896 | 3 | −1836.25343 | −1.329 | 8.2814 |
| VASP | r2scan+rvv10 | 600 | K8Tl4Ag4Hg8Sb24O72 | 14.738 | 3 | −1919.33920 | −2.214 | 7.1715 |
| VASP | r2scan+rvv10 | 600 | K8Tl4Ag4Hg8Sb24O72 | 14.428 | 3 | −1928.42769 | −1.536 | 3.6086 |
| VASP | r2scan+rvv10 | 600 | K8Tl4Ag4Hg8Sb24O72 | 14.267 | 3 | −1924.66612 | 0.473 | 4.6619 |
| VASP | r2scan+rvv10 | 600 | K8Tl4Ag4Hg8Sb24O72 | 14.763 | 3 | −1911.10559 | −2.379 | 6.3133 |
